# Thermoelectric transport: Al5Bi2Cl21, polymorph S458

The nominal charges in Al5Bi2Cl21 are Al +3, Bi +3 and Cl -1.

Seebeck coefficient from the bands alone at 300 K, by net doping, for S458 with a gap of 5.76 eV, in μV/K (VASP, r²SCAN without spin–orbit coupling; BoltzTraP2; ± is the largest change with a tenth of the k-points left out)
| State | Carriers | 10¹⁸ per cm³ | 10¹⁹ | 10²⁰ | 10¹⁹, with the rate following the density of states |
| --- | --- | --- | --- | --- | --- |
| S458 | holes (too heavy for band transport) | +652 | +453 ± 1 | +253 | +453 |
| S458 | electrons (too heavy for band transport) | −625 | −427 ± 1 | −226 | −438 |

No power factor or zT
Neither is given for holes and electrons, since their scattering wasn't calculated.
